# The study of self-trapping for S569: KRb3Ca6Au2F18

Its other runs
| Program | Run | Functional | Cutoff or basis | Atoms | k-mesh | Energy (eV) | Levels round the gap (eV) |
| --- | --- | --- | --- | --- | --- | --- | --- |
| VASP | supercell | pbesol | 300 eV | 120 | one point | −612.28422 | −0.814 −0.747 2.214 2.496 |
| VASP | supercell | r2scan+rvv10 | 420 eV | 120 | one point | −1359.69032 | −1.392 −1.339 1.986 2.278 |
| VASP | supercell distorted for a carrier | pbesol | 300 eV | 120 | one point | −610.50602 | 0.997 2.002 2.504 2.891 |
| VASP | supercell distorted for a carrier | pbesol | 300 eV | 120 | one point | −610.58342 | 0.682 2.006 2.549 2.942 |
| VASP | supercell distorted for a carrier | pbesol | 300 eV | 120 | one point | −610.78816 | 0.345 1.989 2.303 2.638 |
| VASP | supercell distorted for a carrier | pbesol | 300 eV | 120 | one point | −610.59504 | 0.532 1.967 2.344 2.683 |
| VASP | supercell distorted for a carrier | pbesol | 300 eV | 120 | one point | −610.25863 | −0.178 1.102 2.150 2.449 |
| VASP | supercell distorted for a carrier | pbesol | 300 eV | 120 | one point | −610.91095 | 0.386 1.963 2.376 2.728 |
| VASP | supercell distorted for a carrier | r2scan+rvv10 | 420 eV | 120 | one point | −1357.88796 | 0.054 1.518 2.126 2.484 |
| VASP | supercell distorted for a carrier | r2scan+rvv10 | 420 eV | 120 | one point | −1358.12957 | 0.082 1.772 2.179 2.553 |
| VASP | supercell distorted for a carrier | r2scan+rvv10 | 420 eV | 120 | one point | −1358.04065 | 0.098 1.735 2.223 2.577 |
| VASP | supercell | pbesol | 300 eV | 120 | one point | −612.27840 | −0.824 −0.757 2.211 2.492 |
| VASP | supercell | pbesol | 300 eV | 120 | one point | −612.28140 | −0.831 −0.765 2.199 2.480 |
| VASP | supercell | pbesol | 300 eV | 120 | one point | −612.28303 | −0.831 −0.764 2.202 2.483 |
